# A search for the first reaction for S1: Ta4Se3O19

Its self-consistent runs, the preliminary ones and those for corrections included. Energies and band edges depend on the cutoff and k-points, and different programs and functionals share no zero
| Program | Functional | Cutoff (eV) | Cell | Å³/atom | k-points | Energy (eV) | Pressure (GPa) | Largest force (eV/Å) |
| --- | --- | --- | --- | --- | --- | --- | --- | --- |
| VASP | r2scan+rvv10 (spin) | 500 | O8 | 12.975 | 12 | −45.84282 |  | 0.6843 |
| VASP | r2scan+rvv10 (spin) | 600 | O8 | 16.454 | 12 | −46.56325 | 0.070 | 0.0352 |
| VASP | r2scan+rvv10 (spin) | 600 | O8 | 16.393 | 9 | −46.56359 | 0.007 | 0.0042 |
| VASP | r2scan+rvv10 | 500 | O8 | 16.393 | 9 | −40.87265 |  | 0.2181 |
| VASP | r2scan+rvv10 (spin) | 500 | O8 | 16.393 | 9 | −46.54343 |  | 0.1065 |
| VASP | r2scan+rvv10 (spin) | 500 | O8 | 16.393 | 9 | −46.54144 |  | 0.0978 |
| VASP | r2scan+rvv10 (spin) | 500 | O16 | 16.393 | 9 | −93.06972 |  | 0.0945 |
| VASP | r2scan+rvv10 (spin) | 500 | O16 | 16.393 | 10 | −93.08538 |  | 0.0902 |
| VASP | r2scan+rvv10 (spin) | 600 | O8 | 16.393 | 26 | −46.56325 | −0.108 | 0.0045 |
| VASP | r2scan+rvv10 (spin) | 500 | O8 | 12.975 | 24 | −45.84319 |  | 0.6848 |
| VASP | r2scan+rvv10 (spin) | 500 | O8 | 12.975 | 24 | −46.15198 |  | 0.6853 |
| VASP | r2scan+rvv10 (spin) | 500 | O16 | 12.975 | 22 | −92.15458 |  | 0.7489 |
| VASP | r2scan+rvv10 (spin) | 500 | Ta4O10 | 11.979 | 13 | −304.36861 |  | 0.1616 |
| VASP | r2scan+rvv10 | 600 | Ta4O10 | 11.812 | 12 | −304.39699 | 0.010 | 0.0257 |
| VASP | r2scan+rvv10 | 600 | Ta4O10 | 11.812 | 37 | −304.39515 | 0.002 | 0.0280 |
| VASP | r2scan+rvv10 (spin) | 500 | Ta8Se8O36 | 14.596 | 5 | −834.00848 |  | 0.1244 |
| VASP | r2scan+rvv10 | 600 | Ta8Se8O36 | 14.238 | 4 | −834.15866 | 0.045 | 0.0191 |
| VASP | r2scan+rvv10 | 600 | Ta8Se8O36 | 14.238 | 14 | −834.16024 | 0.007 | 0.0189 |
| VASP | r2scan+rvv10 (spin) | 500 | Ti12O22 | 11.303 | 9 | −418.85094 |  | 0.6319 |
| VASP | r2scan+rvv10 (spin) | 600 | Ti12O22 | 11.242 | 9 | −419.09893 | 0.030 | 0.0300 |
| VASP | r2scan+rvv10 | 500 | Ti12O22 | 11.242 | 14 | −418.87487 |  | 0.2512 |
| VASP | r2scan+rvv10 (spin) | 500 | Ti12O22 | 11.242 | 14 | −418.98019 |  | 0.0710 |
| VASP | r2scan+rvv10 (spin) | 500 | Ti12O22 | 11.242 | 14 | −418.98106 |  | 0.0953 |
| VASP | r2scan+rvv10 (spin) | 500 | Ti12O22 | 11.242 | 14 | −418.98104 |  | 0.0884 |
| VASP | r2scan+rvv10 (spin) | 500 | Ti12O22 | 11.242 | 14 | −418.98104 |  | 0.0871 |
| VASP | r2scan+rvv10 (spin) | 500 | Ti12O22 | 11.242 | 14 | −418.98019 |  | 0.0706 |
| VASP | r2scan+rvv10 (spin) | 500 | Ti12O22 | 11.242 | 14 | −418.98018 |  | 0.0698 |
| VASP | r2scan+rvv10 (spin) | 600 | Ti12O22 | 11.242 | 48 | −419.09691 | 0.034 | 0.0786 |
| VASP | r2scan+rvv10 (spin) | 500 | Ti4O8 | 10.222 | 16 | −146.40333 |  | 0.0331 |
| VASP | r2scan+rvv10 | 600 | Ti4O8 | 10.145 | 12 | −146.45188 | 0.024 | 0.0081 |
| VASP | r2scan+rvv10 | 600 | Ti4O8 | 10.145 | 39 | −146.45347 | 0.033 | 0.0082 |
| VASP | r2scan+rvv10 (spin) | 500 | Ti8O16 | 10.725 | 8 | −292.72989 |  | 0.1148 |
| VASP | r2scan+rvv10 | 600 | Ti8O16 | 10.644 | 8 | −292.81670 | 0.090 | 0.0225 |
| VASP | r2scan+rvv10 | 600 | Ti8O16 | 10.644 | 24 | −292.81963 | 0.083 | 0.0201 |
| VASP | r2scan+rvv10 (spin) | 500 | Ti2O4 | 11.356 | 12 | −73.16030 |  | 0.0010 |
| VASP | r2scan+rvv10 | 600 | Ti2O4 | 11.318 | 12 | −73.18080 | −0.010 | 0.0011 |
| VASP | r2scan+rvv10 | 600 | Ti2O4 | 11.318 | 38 | −73.18199 | 0.008 | 0.0019 |
| VASP | r2scan+rvv10 (spin) | 500 | Ti2Se4O12 | 14.194 | 9 | −185.84056 |  | 0.1159 |
| VASP | r2scan+rvv10 | 600 | Ti2Se4O12 | 13.740 | 7 | −185.91808 | 0.040 | 0.0185 |
| VASP | r2scan+rvv10 | 600 | Ti2Se4O12 | 13.740 | 32 | −185.92076 | 0.084 | 0.0210 |
| VASP | r2scan+rvv10 (spin) | 500 | Ti4Se4O20 | 13.237 | 8 | −281.62038 |  | 0.1780 |
| VASP | r2scan+rvv10 | 600 | Ti4Se4O20 | 12.859 | 6 | −281.74068 | −0.065 | 0.0067 |
| VASP | r2scan+rvv10 | 600 | Ti4Se4O20 | 12.859 | 24 | −281.74263 | 0.010 | 0.0073 |
